# Carrier masses: Cs8Sr2Mn2HgPb3Br24, polymorph S594

The nominal charges in Cs8Sr2Mn2HgPb3Br24 are Cs +1, Sr +2, Mn +2, Hg +2, Pb +2 and Br -1.

Band edges (VASP, r²SCAN+U without spin–orbit coupling; interpolated by BoltzTraP2)
| State | Share that it stands for at 300 K | k-points | Valence top (eV) | Conduction bottom (eV) | Gap (eV) | Fit's miss at held-out points (meV) |
| --- | --- | --- | --- | --- | --- | --- |
| S594 | 1.00 | 59 | 0.275 | 2.254 | 1.978 | 1.1 |

Spins
U − J is 1.7 eV on Mn d, as fixed by matching HSE06's moment in this compound. The moments were started opposed, as in the lowest of the calculated orders that fit this cell, and the cell ended with 0.0 μB. That state is kept at every temperature.

Effective masses at 300 K and a net doping of 10¹⁷ per cm³, in mₑ (BoltzTraP2; the conductivity mass is the harmonic mean of three perpendicular axes; k and [u v w], a lattice direction within 8°, refer to the cell that was run, which may be oblique and unlike the conventional one, and directions in round brackets are Cartesian in its frame; ± is the largest change with a tenth of the k-points left out)
| State | Carriers | Edge at k | Valleys there, with spin | Band's width (eV) | Conductivity mass | Lightest | Heaviest | Density-of-states mass |
| --- | --- | --- | --- | --- | --- | --- | --- | --- |
| S594 | holes | (0, 0, 0.5) | 1 | 0.17 | 2.24 ± 0.08 | 1.2 along [2 1 0] | over 30 along [−1 0 2] | 1.8 |
| S594 | electrons | (0.5, 0, 0) | 1 | 0.21 | 2.89 ± 0.02 | 1.8 along (−0.44, 0.87, −0.22) | 13 along [1 2 2] | 2.0 |

The undoped crystal, with the gap for atoms at rest as these bands have it
| State | T (K) | Gap (eV) | N_c (per cm³) | N_v (per cm³) | Carriers of each kind (per cm³) |
| --- | --- | --- | --- | --- | --- |
| S594 | 300 | 1.98 | 7.1×10¹⁹ | 6.1×10¹⁹ | 1600 |
| S594 | 600 | 1.98 | 2.5×10²⁰ | 1.7×10²⁰ | 1.0×10¹² |
| S594 | 900 | 1.98 | 4.2×10²⁰ | 3.1×10²⁰ | 1.0×10¹⁵ |

The doped crystal at 300 K with one time between collisions (none for a conductivity mass over 3, and no Hall factor across an axis with such a mass)
| State | Carriers | Hall factor at 10¹⁷, for a field along the lightest, middle and heaviest axes |
| --- | --- | --- |
| S594 | holes | none, none, 1.10 |
| S594 | electrons | none, none, 1.54 |

No mobility from the Boltzmann equation
For holes and electrons: Moments that heat has disordered would scatter the carriers and change their bands, which this calculation leaves out.

Wall time and hardware
VASP, r²SCAN+U, the density and the bands at 59 k-points, with their fit; 40 atoms; 11502 s on 60 CPUs (Intel Xeon)
BoltzTraP2, four fits of the bands with their transport sums; 40 atoms; 18 s on 4 CPUs (AMD EPYC)
BoltzTraP2, one fit with the sums for the Hall factor; 40 atoms; 6 s on 16 CPUs (AMD EPYC)
